# A pull to the peak of the stress for S1: Ba5VSe4N2

Its self-consistent runs, the preliminary ones and those for corrections included. Energies and band edges depend on the cutoff and k-points, and different programs and functionals share no zero. A gap that is reported also takes in k-points off these meshes
| Program | Functional | Cutoff (eV) | Cell | Å³/atom | k-points | Energy (eV) | Band edges on its mesh (eV) | Pressure (GPa) | Largest force (eV/Å) |
| --- | --- | --- | --- | --- | --- | --- | --- | --- | --- |
| Our DFT code | r2scan+rvv10 (spin) | 500 | Ba10V2N4Se8 | 29.621 | 8 | −110853.97049 |  | −0.102 | 0.0522 |
| Our DFT code | r2scan+rvv10 (spin) | 500 | Ba10V2N4Se8 | 29.557 | 13 | −110853.97241 |  | 0.000 | 0.0002 |
| Our DFT code | r2scan+rvv10 (spin) | 500 | Ba10V2N4Se8 | 29.557 | 26 | −110853.97244 |  | 0.000 | 0.0003 |
| Our DFT code | r2scan+rvv10 (spin) | 500 | Ba10V2N4Se8 | 29.557 | 21 | −110853.97241 |  | 0.000 | 0.0004 |
| Our DFT code | r2scan+rvv10 (spin) | 500 | Ba10V2N4Se8 | 29.685 | 21 | −110853.95500 |  | −0.154 | 0.0015 |
| Our DFT code | r2scan+rvv10 (spin) | 500 | Ba10V2N4Se8 | 30.058 | 21 | −110853.93823 |  | −0.678 | 0.0007 |
| Our DFT code | r2scan+rvv10 (spin) | 500 | Ba10V2N4Se8 | 29.882 | 21 | −110853.93893 |  | −0.506 | 0.0013 |
| Our DFT code | r2scan+rvv10 (spin) | 500 | Ba10V2N4Se8 | 29.684 | 21 | −110853.94997 |  | −0.122 | 0.0012 |
| Our DFT code | r2scan+rvv10 (spin) | 500 | Ba10V2N4Se8 | 29.744 | 21 | −110853.95595 |  | −0.249 | 0.0012 |
| Our DFT code | r2scan+rvv10 (spin) | 500 | Ba10V2N4Se8 | 29.741 | 21 | −110853.95596 |  | −0.243 | 0.0009 |
| Our DFT code | r2scan+rvv10 (spin) | 500 | Ba10V2N4Se8 | 30.282 | 21 | −110853.74052 |  | −0.744 | 0.0012 |
| Our DFT code | r2scan+rvv10 (spin) | 500 | Ba10V2N4Se8 | 30.323 | 21 | −110853.74082 |  | −0.801 | 0.0013 |
| Our DFT code | r2scan+rvv10 (spin) | 500 | Ba10V2N4Se8 | 31.072 | 21 | −110853.23348 | 8.1952 8.6422 | −1.002 | 0.0012 |
| Our DFT code | r2scan+rvv10 (spin) | 500 | Ba10V2N4Se8 | 31.120 | 21 | −110853.23756 | 8.1832 8.6293 | −1.022 | 0.0014 |
| Our DFT code | r2scan+rvv10 (spin) | 500 | Ba10V2N4Se8 | 31.117 | 21 | −110853.23767 | 8.1866 8.6309 | −1.010 | 0.0021 |
| Our DFT code | r2scan+rvv10 (spin) | 500 | Ba10V2N4Se8 | 31.886 | 21 | −110852.81579 | 8.0259 8.4364 | −0.796 | 0.0067 |
| Our DFT code | r2scan+rvv10 (spin) | 500 | Ba10V2N4Se8 | 31.866 | 21 | −110852.84066 |  | −0.683 | 0.0076 |
| Our DFT code | r2scan+rvv10 (spin) | 500 | Ba10V2N4Se8 | 31.817 | 21 | −110852.84185 |  | −0.601 | 0.0081 |
| Our DFT code | r2scan+rvv10 (spin) | 500 | Ba10V2N4Se8 | 30.723 | 21 | −110853.50275 | 8.3011 8.7032 | −0.992 | 0.0016 |
| Our DFT code | r2scan+rvv10 (spin) | 500 | Ba10V2N4Se8 | 30.717 | 21 | −110853.50312 | 8.3004 8.7049 | −0.993 | 0.0013 |
| Our DFT code | r2scan+rvv10 (spin) | 500 | Ba10V2N4Se8 | 31.505 | 21 | −110853.00324 | 8.1008 8.5537 | −0.858 | 0.0022 |
| Our DFT code | r2scan+rvv10 (spin) | 500 | Ba10V2N4Se8 | 31.499 | 21 | −110853.01055 | 8.1153 8.5516 | −0.784 | 0.0067 |
| Our DFT code | r2scan+rvv10 (spin) | 500 | Ba10V2N4Se8 | 31.488 | 21 | −110853.01090 | 8.1193 8.5535 | −0.751 | 0.0058 |
| Our DFT code | r2scan+rvv10 (spin) | 500 | Ba10V2N4Se8 | 31.483 | 21 | −110853.01090 | 8.1209 8.5548 | −0.740 | 0.0082 |
| Our DFT code | r2scan+rvv10 (spin) | 500 | Ba10V2N4Se8 | 31.485 | 21 | −110853.01091 | 8.1203 8.5542 | −0.744 | 0.0056 |
| Our DFT code | r2scan+rvv10 (spin) | 500 | Ba10V2N4Se8 | 31.314 | 21 | −110853.11373 | 8.1346 8.6008 | −0.931 | 0.0108 |
| Our DFT code | r2scan+rvv10 (spin) | 500 | Ba10V2N4Se8 | 31.311 | 21 | −110853.11482 | 8.1477 8.6041 | −0.898 | 0.0032 |
